# Band alignment by G₀W₀ for ZnTe: Ce2Zn3Te4F6

Its self-consistent runs, the preliminary ones and those for corrections included. Energies and band edges depend on the program, functional, cutoff and k-points. A slab's relaxation and its final run needn't count their band edges from one zero. A gap that is reported also takes in k-points off these meshes. Identical rows are listed once. This build of our DFT code has its own zero of energy, so its totals and levels can't be compared with an earlier build's, and its gaps can differ too
| Program | Functional | Cutoff (eV) | Cell | Å³/atom | k-points | Energy (eV) | Band edges on its mesh (eV) | Pressure (GPa) | Largest force (eV/Å) |
| --- | --- | --- | --- | --- | --- | --- | --- | --- | --- |
| Our DFT code | r2scan+rvv10 | 500 | Zn1Te1 | 28.233 | 16 | −2.90818 | −6.6972 −4.8721 | −0.184 | 0.0000 |
| Our DFT code | r2scan+rvv10 | 500 | Zn1Te1 | 28.233 | 35 | −2.91511 | −6.7004 −4.8743 | −0.217 | 0.0000 |
| Our DFT code | r2scan+rvv10 | 500 | Zn1Te1 | 28.233 | 16 | −2.90818 | −6.6972 −4.8721 |  |  |
| Our DFT code | r2scan+rvv10 | 500 | Zn7Te7 | 50.912 | 6 | −18.85795 | −5.8636 −3.7375 | −0.160 | 0.0029 |
| Our DFT code | r2scan+rvv10 | 500 | Zn7Te7 | 50.912 | 9 | −18.92608 | −5.4038 −3.2761 | −0.185 | 0.0074 |
| Our DFT code | r2scan+rvv10 | 500 | Zn1Te1 | 28.233 | 77 | −2.91126 | −6.6988 −4.8734 | −0.202 | 0.0029 |
| Our DFT code | r2scan+rvv10 | 500 | Zn10Te10 | 54.677 | 4 | −26.46911 | −5.9008 −3.6882 | 0.013 | 0.0179 |
| Our DFT code | r2scan+rvv10 | 500 | Zn10Te10 | 54.677 | 9 | −26.49317 | −5.3957 −3.1822 | 0.006 | 0.0206 |
| Our DFT code | r2scan+rvv10 | 500 | Zn2Te2 | 28.233 | 27 | −5.82860 | −6.6999 −4.8740 | −0.216 | 0.0000 |
| Our DFT code | r2scan+rvv10 | 500 | Te15Zn15 | 46.033 | 8 | −39.10355 | −4.4222 −4.3974 | −0.343 | 1.3657 |
| Our DFT code | r2scan+rvv10 | 500 | Zn1Te1 | 28.233 | 136 | −2.91155 | −6.6990 −4.8735 | −0.203 | 0.0031 |
| Our DFT code | r2scan+rvv10 | 500 | Te15Zn15 | 46.033 | 40 | −39.14248 | −4.3997 −4.3889 | −0.352 | 1.3533 |
| Our DFT code | r2scan+rvv10 | 500 | Zn1Te1 | 28.233 | 1834 | −2.91545 | −6.7006 −4.8745 | −0.218 | 0.0000 |
| Our DFT code | r2scan+rvv10 | 500 | Zn10Te10 | 44.109 | 6 | −27.56285 | −5.9320 −3.8918 | −0.145 | 0.0379 |
| Our DFT code | r2scan+rvv10 | 500 | Zn10Te10 | 44.109 | 9 | −27.65963 | −5.3946 −3.3531 | −0.174 | 0.0392 |
| Our DFT code | r2scan+rvv10 | 500 | Zn1Te1 | 28.233 | 10 | −2.89251 | −6.6917 −4.8683 | −0.108 | 0.0000 |
